# HSE06 under pressure for S6: PtPb3Cl10

Its self-consistent runs, the preliminary ones and those for corrections included. Energies and band edges depend on the cutoff and k-points, and different programs and functionals share no zero. A gap that is reported also takes in k-points off these meshes
| Program | Functional | Cutoff (eV) | Cell | Å³/atom | k-points | Energy (eV) | Band edges on its mesh (eV) | Pressure (GPa) | Largest force (eV/Å) |
| --- | --- | --- | --- | --- | --- | --- | --- | --- | --- |
| Our DFT code | r2scan+rvv10 | 500 | Pb6Pt2Cl20 | 26.602 | 21 | −118261.75444 | 3.6362 5.6373 | −0.013 | 0.0016 |
| Our DFT code | r2scan+rvv10 | 500 | Pb6Pt2Cl20 | 26.869 | 21 | −118261.74313 | 3.5029 5.5334 | −0.291 | 0.0020 |
| Our DFT code | r2scan+rvv10 | 500 | Pb6Pt2Cl20 | 26.869 | 21 | −118261.74593 | 3.5000 5.5352 | −0.273 | 0.0024 |
| Our DFT code | r2scan+rvv10 | 500 | Pb6Pt2Cl20 | 26.869 | 21 | −118261.74456 | 3.5112 5.5418 | −0.274 | 0.0004 |
| Our DFT code | r2scan+rvv10 | 500 | Pb6Pt2Cl20 | 26.602 | 21 | −118261.74901 | 3.6443 5.6345 | 0.001 | 0.0009 |
| Our DFT code | r2scan+rvv10 | 500 | Pb6Pt2Cl20 | 26.075 | 21 | −118261.72887 | 3.9047 5.8432 | 0.580 | 0.0012 |
| Our DFT code | r2scan+rvv10 | 500 | Pb6Pt2Cl20 | 27.139 | 21 | −118261.72861 | 3.3749 5.4363 | −0.528 | 0.0023 |
| Our DFT code | hse06 | 500 | Pb6Pt2Cl20 | 26.602 | 4 | −118139.13517 | 3.2077 6.0882 |  |  |
| Our DFT code | r2scan+rvv10 | 500 | Pb6Pt2Cl20 | 26.075 | 7 | −118261.72877 | 3.9068 5.8718 |  |  |
| Our DFT code | r2scan+rvv10 | 500 | Pb6Pt2Cl20 | 26.602 | 7 | −118261.75438 | 3.6361 5.6638 |  |  |
| Our DFT code | r2scan+rvv10 | 500 | Pb6Pt2Cl20 | 27.139 | 7 | −118261.72850 | 3.3725 5.4610 |  |  |
| Our DFT code | hse06 | 500 | Pb6Pt2Cl20 | 26.075 | 4 | −118138.97296 | 3.4917 6.2867 |  |  |
| Our DFT code | hse06 | 500 | Pb6Pt2Cl20 | 26.602 | 4 | −118139.13480 | 3.2184 6.0832 |  |  |
| Our DFT code | hse06 | 500 | Pb6Pt2Cl20 | 27.139 | 4 | −118139.24718 | 2.9517 5.8846 |  |  |
